# Searches of neighbouring compositions: Ti2Sn3S7O28

DFT here is VASP in r²SCAN+rVV10. “The potential” is a learned interatomic potential.

TiS2O8, as DFT relaxed it:
P-3; a 4.922, b 4.922, c 6.392, α 90.0, β 90.0, γ 120.0
Ti 1b 0.000 0.000 0.500
S 2d 0.667 0.333 0.237
O 6g 0.359 0.091 0.327
O 2d 0.333 0.667 0.984
Ti has 6 O at 1.94 Å; S has 4 O at 1.41–1.50 Å.

The relaxation of TiS2O8 on the coarser k-mesh, printed by the script:
step  energy/eV  volume/Å³  force/(eV/Å)  pressure/GPa  cycles
   1  -97.71294    133.777        0.3939          2.15       9
   2  -97.70626    131.119        0.4089         2.882       9
   3  -97.72517    134.325        0.0352        -0.306      11
   4  -97.72616    134.101        0.0129        -0.033       9

VASP's OSZICAR for TiS2O8, on the final 6×6×4 k-mesh:
       N       E                     dE             d eps       ncg     rms          rms(c)
DAV:   1    -0.977243569826E+02   -0.97724E+02   -0.18619E+00  4528   0.179E+01    0.129E+00
DAV:   2    -0.977276837386E+02   -0.33268E-02   -0.20915E-01  6024   0.536E+00    0.110E+00
DAV:   3    -0.977264347118E+02    0.12490E-02   -0.13245E-02  6048   0.135E+00    0.759E-01
DAV:   4    -0.977268726259E+02   -0.43791E-03   -0.59439E-03  5888   0.651E-01    0.150E-01
DAV:   5    -0.977267017747E+02    0.17085E-03   -0.81491E-04  6272   0.392E-01    0.618E-02
DAV:   6    -0.977267212640E+02   -0.19489E-04   -0.67131E-05  5288   0.578E-02    0.195E-02
DAV:   7    -0.977267228631E+02   -0.15992E-05   -0.12898E-05  3968   0.342E-02
   1 F= -.97726723E+02 E0= -.97726723E+02  d E =-.142095E-34

TiSnS4O16, as DFT relaxed it:
R-3; a 4.830, b 4.830, c 41.042, α 90.0, β 90.0, γ 120.0
Ti 3a 0.000 0.000 0.000
Sn 3b 0.333 0.667 0.167
S 6c 0.667 0.333 0.209
S 6c 0.333 0.667 0.292
O 6c 0.667 0.333 0.244
O 6c 0.333 0.667 0.258
O 18f 0.964 0.351 0.195
O 18f 0.027 0.621 0.306
Ti has 6 O at 1.94 Å; Sn has 6 O at 2.04 Å; S has 4 O at 1.41–1.51 Å.

The relaxation of TiSnS4O16 on the coarser k-mesh, printed by the script:
step   energy/eV  volume/Å³  force/(eV/Å)  pressure/GPa  cycles
   1   -200.1423    276.811        0.3941          2.36      11
   2  -200.13358     271.31        0.4149         3.038      10
   3  -200.18309    276.371        0.0368        -0.124      11

VASP's OSZICAR for TiSnS4O16, on the final 6×6×2 k-mesh:
       N       E                     dE             d eps       ncg     rms          rms(c)
DAV:   1    -0.201554665876E+03   -0.20155E+03   -0.46445E+00 10448   0.416E+01    0.626E+00
DAV:   2    -0.200223086442E+03    0.13316E+01   -0.22471E+00 10072   0.206E+01    0.239E+00
DAV:   3    -0.200201346224E+03    0.21740E-01   -0.28379E-01 10400   0.688E+00    0.164E+00
DAV:   4    -0.200191355573E+03    0.99907E-02   -0.63878E-02 10440   0.350E+00    0.725E-01
DAV:   5    -0.200190075557E+03    0.12800E-02   -0.22807E-02 10448   0.200E+00    0.344E-01
DAV:   6    -0.200189077380E+03    0.99818E-03   -0.69752E-03 10136   0.130E+00    0.205E-01
DAV:   7    -0.200188267428E+03    0.80995E-03   -0.23947E-03  9928   0.861E-01    0.915E-02
DAV:   8    -0.200188013046E+03    0.25438E-03   -0.40713E-04 10360   0.314E-01    0.246E-02
DAV:   9    -0.200187954493E+03    0.58554E-04   -0.13149E-04  9264   0.191E-01    0.144E-02
DAV:  10    -0.200187960180E+03   -0.56878E-05   -0.18953E-04 10056   0.103E-01    0.106E-02
DAV:  11    -0.200187961048E+03   -0.86785E-06   -0.10118E-05  5264   0.490E-02
   1 F= -.20018796E+03 E0= -.20018796E+03  d E =-.797682E-11

SnS2O7, as DFT relaxed it:
R3; a 4.779, b 4.779, c 20.576, α 90.0, β 90.0, γ 120.0
Sn 3a 0.333 0.667 0.230
S 3a 0.000 0.000 0.317
S 3a 0.667 0.333 0.141
O 9b 0.008 0.296 0.286
O 9b 0.643 0.030 0.168
O 3a 0.667 0.333 0.072
Sn has 6 O at 2.03–2.07 Å; S has 3 or 4 O at 1.42–1.54 Å.

The relaxation of SnS2O7 on the coarser k-mesh, printed by the script:
step  energy/eV  volume/Å³  force/(eV/Å)  pressure/GPa  cycles
   1  -94.75489    135.512        0.3272         2.534       9
   2  -94.75236    138.239         0.297         1.944      13
   3  -94.77954    135.677        0.0359         0.032      11
   4   -94.7799    135.675        0.0047         0.001      10

VASP's OSZICAR for SnS2O7, on the final 6×6×4 k-mesh:
       N       E                     dE             d eps       ncg     rms          rms(c)
DAV:   1    -0.947754802503E+02   -0.94775E+02   -0.20777E+00  8232   0.266E+01    0.207E+00
DAV:   2    -0.947809367177E+02   -0.54565E-02   -0.20009E-01  9440   0.481E+00    0.174E+00
DAV:   3    -0.947801036756E+02    0.83304E-03   -0.24659E-02 10384   0.253E+00    0.461E-01
DAV:   4    -0.947798158748E+02    0.28780E-03   -0.36017E-03 10000   0.129E+00    0.231E-01
DAV:   5    -0.947799022180E+02   -0.86343E-04   -0.74853E-04  9760   0.391E-01    0.491E-02
DAV:   6    -0.947798955676E+02    0.66504E-05   -0.13455E-04 10216   0.235E-01    0.379E-02
DAV:   7    -0.947798981320E+02   -0.25644E-05   -0.28951E-05  8120   0.576E-02
   1 F= -.94779898E+02 E0= -.94779898E+02  d E =-.432009E-21

TiS2O7, as DFT relaxed it:
P3; a 4.856, b 4.856, c 6.445, α 90.0, β 90.0, γ 120.0
Ti 1b 0.333 0.667 0.502
S 1c 0.667 0.333 0.771
S 1a 0.000 0.000 0.235
O 1c 0.667 0.333 0.991
O 3d 0.975 0.387 0.685
O 3d 0.053 0.744 0.337
Ti has 6 O at 1.91–1.97 Å; S has 3 or 4 O at 1.42–1.54 Å.

The relaxation of TiS2O7 on the coarser k-mesh, printed by the script:
step  energy/eV  volume/Å³  force/(eV/Å)  pressure/GPa  cycles
   1  -90.02832    131.296        0.3154         1.898       9
   2  -90.02553    133.939        0.2983         1.249      11
   3  -90.03889    131.525        0.0211         0.074       9
   4   -90.0389     131.61        0.0035         0.057      11

VASP's OSZICAR for TiS2O7, on the final 6×6×4 k-mesh:
       N       E                     dE             d eps       ncg     rms          rms(c)
DAV:   1    -0.910181243251E+02   -0.91018E+02   -0.35625E+00  4952   0.428E+01    0.526E+00
DAV:   2    -0.900918354790E+02    0.92629E+00   -0.22468E+00  5144   0.285E+01    0.200E+00
DAV:   3    -0.900427163512E+02    0.49119E-01   -0.24671E-01  4968   0.103E+01    0.817E-01
DAV:   4    -0.900396628220E+02    0.30535E-02   -0.34154E-02  4880   0.279E+00    0.436E-01
DAV:   5    -0.900394529809E+02    0.20984E-03   -0.87835E-03  5048   0.193E+00    0.229E-01
DAV:   6    -0.900388601619E+02    0.59282E-03   -0.21946E-03  4904   0.821E-01    0.433E-02
DAV:   7    -0.900388928822E+02   -0.32720E-04   -0.27819E-04  5232   0.283E-01    0.366E-02
DAV:   8    -0.900388738975E+02    0.18985E-04   -0.69665E-05  5208   0.159E-01    0.922E-03
DAV:   9    -0.900388741947E+02   -0.29723E-06   -0.40986E-06  2616   0.292E-02
   1 F= -.90038874E+02 E0= -.90038874E+02  d E =-.632376E-28

SnSO4, as DFT relaxed it:
Pnma; a 8.728, b 5.344, c 7.076, α 90.0, β 90.0, γ 90.0
Sn 4c 0.285 0.750 0.713
S 4c 0.923 0.750 0.323
O 4c 0.076 0.750 0.404
O 4c 0.799 0.750 0.468
O 8d 0.901 0.977 0.204
Sn has 3 O at 2.25–2.26 Å; S has 4 O at 1.45–1.49 Å.

The relaxation of SnSO4 on the coarser k-mesh, printed by the script:
step   energy/eV  volume/Å³  force/(eV/Å)  pressure/GPa  cycles
   1  -257.03872    345.032        0.1311         -1.44      12
   2  -257.07451    338.167        0.1389        -1.027      11
   3  -257.09238    327.236        0.0638         0.242      13
   4  -257.09478    329.631        0.0444         -0.09      14
   5  -257.09567     330.01        0.0093        -0.035      12

VASP's OSZICAR for SnSO4, on the final 5×4×3 k-mesh:
       N       E                     dE             d eps       ncg     rms          rms(c)
DAV:   1    -0.257010597025E+03   -0.25701E+03   -0.54880E+00  8400   0.342E+01    0.242E+00
DAV:   2    -0.257073577644E+03   -0.62981E-01   -0.64396E-01  8064   0.525E+00    0.193E+00
DAV:   3    -0.257092906763E+03   -0.19329E-01   -0.96836E-02  8280   0.404E+00    0.880E-01
DAV:   4    -0.257099650303E+03   -0.67435E-02   -0.25378E-02  8384   0.100E+00    0.180E-01
DAV:   5    -0.257099870121E+03   -0.21982E-03   -0.29706E-03  8496   0.510E-01    0.660E-02
DAV:   6    -0.257099870734E+03   -0.61275E-06   -0.44472E-04  7560   0.129E-01    0.231E-02
DAV:   7    -0.257099815743E+03    0.54991E-04   -0.10396E-04  5784   0.714E-02    0.850E-03
DAV:   8    -0.257099803759E+03    0.11985E-04   -0.11288E-05  4160   0.523E-02    0.270E-03
DAV:   9    -0.257099794540E+03    0.92181E-05   -0.84288E-06  3840   0.507E-02    0.194E-03
DAV:  10    -0.257099795925E+03   -0.13846E-05   -0.38459E-06  3736   0.398E-02
   1 F= -.25709980E+03 E0= -.25709980E+03  d E =-.109823E-13

SO3, as DFT relaxed it:
P21/c; a 6.049, b 4.029, c 8.840, α 90.0, β 109.8, γ 90.0
S 4e 0.319 0.524 0.205
O 4e 0.787 0.304 0.940
O 4e 0.202 0.147 0.794
O 4e 0.497 0.726 0.836
S has 4 O at 1.41–1.63 Å.

The relaxation of SO3 on the coarser k-mesh, printed by the script:
step   energy/eV  volume/Å³  force/(eV/Å)  pressure/GPa  cycles
   1  -118.92251    214.047        0.2472        -1.135       9
   2  -118.93751    209.793        0.2448        -0.863      11
   3  -118.95015    202.686        0.0441         -0.02      11
   4  -118.95077    202.628        0.0094        -0.061      10

VASP's OSZICAR for SO3, on the final 6×4×3 k-mesh:
       N       E                     dE             d eps       ncg     rms          rms(c)
DAV:   1    -0.119003430008E+03   -0.11900E+03   -0.23632E+00  5420   0.173E+01    0.191E+00
DAV:   2    -0.118947611931E+03    0.55818E-01   -0.22543E-01  5840   0.372E+00    0.140E+00
DAV:   3    -0.118950012760E+03   -0.24008E-02   -0.46299E-02  5940   0.125E+00    0.951E-01
DAV:   4    -0.118951203959E+03   -0.11912E-02   -0.80580E-03  6328   0.926E-01    0.199E-01
DAV:   5    -0.118950332238E+03    0.87172E-03   -0.32412E-03  6088   0.646E-01    0.464E-02
DAV:   6    -0.118950334439E+03   -0.22010E-05   -0.37436E-04  5232   0.137E-01    0.342E-02
DAV:   7    -0.118950339241E+03   -0.48014E-05   -0.30513E-05  5216   0.410E-02    0.165E-02
DAV:   8    -0.118950341748E+03   -0.25072E-05   -0.61752E-06  2880   0.181E-02
   1 F= -.11895034E+03 E0= -.11895034E+03  d E =-.119764E-28

SO2, as DFT relaxed it:
Aea2; a 5.858, b 5.778, c 6.016, α 90.0, β 90.0, γ 90.0
S 4a 0.500 0.000 0.494
O 8b 0.355 0.153 0.621
S has 2 O at 1.44 Å.

The relaxation of SO2 on the coarser k-mesh, printed by the script:
step  energy/eV  volume/Å³  force/(eV/Å)  pressure/GPa  cycles
   1  -45.05468    121.763        0.2016        -1.634       7
   2  -45.07119    119.343        0.1865        -1.562       9
   3  -45.12655     110.16        0.1085        -1.041      11
   4  -45.14977    100.855        0.0907         0.228      11
   5  -45.14622    101.606        0.2819        -0.857      10
   6  -45.15042    101.791        0.0139        -0.027       9

VASP's OSZICAR for SO2, on the final 6×6×4 k-mesh:
       N       E                     dE             d eps       ncg     rms          rms(c)
DAV:   1    -0.451580720373E+02   -0.45158E+02   -0.12078E+00  3152   0.173E+01    0.136E+00
DAV:   2    -0.451507846847E+02    0.72874E-02   -0.44831E-02  3744   0.176E+00    0.823E-01
DAV:   3    -0.451498537587E+02    0.93093E-03   -0.75559E-03  3448   0.618E-01    0.245E-01
DAV:   4    -0.451500225393E+02   -0.16878E-03   -0.83559E-04  4192   0.302E-01    0.644E-02
DAV:   5    -0.451500069788E+02    0.15561E-04   -0.11784E-04  3416   0.871E-02    0.209E-02
DAV:   6    -0.451500122945E+02   -0.53158E-05   -0.23895E-05  4320   0.567E-02    0.458E-03
DAV:   7    -0.451500125517E+02   -0.25718E-06   -0.60683E-07  2168   0.852E-03
   1 F= -.45150013E+02 E0= -.45150013E+02  d E =-.353541E-29

TiO2, as DFT relaxed it:
Pbcn; a 4.532, b 5.499, c 4.885, α 90.0, β 90.0, γ 90.0
Ti 4c 0.500 0.676 0.750
O 8d 0.729 0.617 0.081
Ti has 6 O at 1.87–2.09 Å.

The relaxation of TiO2 on the coarser k-mesh, printed by the script:
step   energy/eV  volume/Å³  force/(eV/Å)  pressure/GPa  cycles
   1   -146.4477    122.665        0.0333        -1.544       9
   2  -146.45298    121.732        0.0079         0.052      11

VASP's OSZICAR for TiO2, on the final 5×5×4 k-mesh:
       N       E                     dE             d eps       ncg     rms          rms(c)
DAV:   1    -0.146882243450E+03   -0.14688E+03   -0.21567E+00  7760   0.201E+01    0.439E+00
DAV:   2    -0.146546201070E+03    0.33604E+00   -0.78334E-01  8112   0.176E+01    0.253E+00
DAV:   3    -0.146453880632E+03    0.92320E-01   -0.11170E-01  8208   0.629E+00    0.504E-01
DAV:   4    -0.146453544966E+03    0.33567E-03   -0.18204E-02  7952   0.104E+00    0.118E-01
DAV:   5    -0.146453271008E+03    0.27396E-03   -0.12529E-03  7808   0.374E-01    0.687E-02
DAV:   6    -0.146453297769E+03   -0.26760E-04   -0.85180E-05  7648   0.660E-02    0.146E-02
DAV:   7    -0.146453291509E+03    0.62598E-05   -0.12604E-05  4656   0.400E-02    0.639E-03
DAV:   8    -0.146453289602E+03    0.19069E-05   -0.15170E-06  3456   0.250E-02
   1 F= -.14645329E+03 E0= -.14645329E+03  d E =-.271111E-45

The lowest states of the two searches for TiS2O8, in the potential:
group  atoms  Å³/atom  meV/atom
P-3       11    12.16       0.0
P-3       11    12.16       0.0
P-1       22    12.19       1.2
P-1       22    12.20       1.2
P21/c     22    12.17       1.4
P21/c     22    12.17       1.4
Pc        22    12.64       1.6
Pc        22    12.64       1.6
P-1       11    12.27       1.7
P-1       11    12.27       1.7
Pna21     44    12.66       2.0
Pna21     44    12.66       2.0

The lowest of them:
P-3; a 4.906, b 4.906, c 6.417, α 90.0, β 90.0, γ 120.0
Ti 1b 0.000 0.000 0.500
S 2d 0.667 0.333 0.239
O 6g 0.359 0.092 0.329
O 2d 0.333 0.667 0.980
Ti has 6 O at 1.93 Å; S has 4 O at 1.40–1.49 Å.

The lowest states of the two searches for SnS2O8, in the potential:
group  atoms  Å³/atom  meV/atom
R-3       11    12.58       0.0
R-3       11    12.58       0.0
Pnnm      22    12.30       1.7
Pnnm      22    12.29       1.7
P21/c     22    12.18       2.1
P21/c     22    12.18       2.1
P-3       11    12.57       2.8
P-3       11    12.57       2.8
P21/c     22    12.68       4.9
P-1       11    12.78       5.2
P-1       11    12.78       5.2
P-1       33    12.77       5.2

The lowest of them:
R-3; a 4.811, b 4.811, c 20.706, α 90.0, β 90.0, γ 120.0
Sn 3a 0.000 0.000 0.000
S 6c 0.000 0.000 0.249
O 6c 0.667 0.333 0.152
O 18f 0.298 0.022 0.277
Sn has 6 O at 2.02 Å; S has 4 O at 1.40–1.50 Å.

The lowest states of the two searches for TiSO5, in the potential:
group    atoms  Å³/atom  meV/atom
Cc          28    11.80       0.0
Cc          28    11.80       0.0
P21/c       28    13.20       3.8
P21/c       28    13.19       3.8
Cmc21       14    13.42       6.4
Cmc21       14    13.42       6.4
P212121     28    13.03       8.0
P212121     28    13.04       8.0
Pnma        28    11.89       8.8
Pnma        28    11.89       8.8
P4/nmm      14    11.48       8.9
P4/nmm      14    11.48       8.9

The lowest of them:
Cc; a 5.089, b 13.726, c 9.464, α 90.0, β 91.4, γ 90.0
Ti 4a 0.977 0.416 0.758
Ti 4a 0.751 0.244 0.015
S 4a 0.246 0.110 0.930
S 4a 0.758 0.107 0.568
O 4a 0.023 0.148 0.583
O 4a 0.985 0.154 0.910
O 4a 0.224 0.433 0.923
O 4a 0.773 0.432 0.572
O 4a 0.273 0.035 0.823
O 4a 0.729 0.031 0.671
O 4a 0.207 0.329 0.658
O 4a 0.794 0.333 0.837
O 4a 0.446 0.187 0.910
O 4a 0.566 0.186 0.590
Ti has 6 O at 1.67–2.20 Å; S has 4 O at 1.44–1.48 Å.

The lowest states of the two searches for SnSO4, in the potential:
group  atoms  Å³/atom  meV/atom
Pnma      24    13.66       0.0
Pnma      24    13.65       0.0
P21/c     24    14.35       8.6
P21/c     24    14.35       8.6
Pmc21     24    13.44       8.7
Pmc21     24    13.44       8.7
P21/c     24    14.36       8.9
P21/c     24    14.36       8.9
P21       12    14.24       9.0
P21       12    14.25       9.0
P-1       12    14.41       9.2
P-1       12    14.41       9.2

The lowest of them:
Pnma; a 8.700, b 5.337, c 7.062, α 90.0, β 90.0, γ 90.0
Sn 4c 0.216 0.250 0.789
S 4c 0.077 0.250 0.326
O 4c 0.924 0.250 0.406
O 4c 0.201 0.250 0.471
O 8d 0.600 0.024 0.294
Sn has 3 O at 2.24–2.25 Å; S has 4 O at 1.45–1.49 Å.

The lowest states of the two searches for Sn2S3O12, in the potential:
group  atoms  Å³/atom  meV/atom
Ama2      34    14.31       0.0
Ama2      34    14.32       0.0
P1        34    14.75       2.1
Cc        34    14.52       2.5
P1        34    14.35       3.2
Pc        34    14.30       3.5
Pm        34    14.37       3.5
Pm        34    14.38       3.5
P1        51    14.38       3.7
P1        51    14.38       3.7
Cc        34    14.46       4.2
P1        34    14.40       4.2

The lowest of them:
Ama2; a 12.538, b 9.437, c 8.224, α 90.0, β 90.0, γ 90.0
Sn 4b 0.750 0.954 0.422
Sn 4a 0.000 0.000 0.928
S 4b 0.750 0.561 0.521
S 8c 0.507 0.803 0.264
O 4b 0.750 0.958 0.154
O 4b 0.750 0.705 0.574
O 8c 0.659 0.029 0.910
O 8c 0.017 0.147 0.750
O 8c 0.894 0.817 0.357
O 8c 0.971 0.345 0.591
O 8c 0.918 0.121 0.329
Sn has 3 or 6 O at 2.01–2.29 Å; S has 4 O at 1.43–1.51 Å.

The lowest states of the two searches for SnS2O7, in the potential:
group  atoms  Å³/atom  meV/atom
R3        10    13.55       0.0
P3        10    13.56       1.2
P3        10    13.55       1.2
Pc        20    13.36       2.0
P21       20    13.39       2.8
Cm        10    13.05       3.2
Cm        10    13.05       3.2
P-1       20    13.07       4.5
P1        30    13.54       6.0
Pna21     40    13.79       6.1
P1        30    13.57       7.1
P-1       20    14.09      10.2

The lowest of them:
R3; a 4.767, b 4.767, c 20.661, α 90.0, β 90.0, γ 120.0
Sn 3a 0.333 0.667 0.230
S 3a 0.000 0.000 0.316
S 3a 0.667 0.333 0.142
O 9b 0.011 0.297 0.285
O 9b 0.639 0.029 0.169
O 3a 0.667 0.333 0.074
Sn has 6 O at 2.01–2.05 Å; S has 3 or 4 O at 1.41–1.54 Å.

The lowest states of the two searches for TiS2O7, in the potential:
group  atoms  Å³/atom  meV/atom
P3        10    13.13       0.0
P3        10    13.13       0.0
P1        20    12.62       0.4
P1        10    12.82       0.5
P1        10    12.79       0.5
P1        30    13.10       1.5
P-1       20    12.70       2.4
P1        20    13.17       2.5
P-1       20    12.73       2.6
P-1       20    13.20       3.5
P-1       20    12.63       3.7
P21       20    12.30       4.5

The lowest of them:
P3; a 4.843, b 4.843, c 6.463, α 90.0, β 90.0, γ 120.0
Ti 1b 0.333 0.667 0.502
S 1c 0.667 0.333 0.769
S 1a 0.000 0.000 0.237
O 1c 0.667 0.333 0.989
O 3d 0.976 0.389 0.684
O 3d 0.056 0.746 0.338
Ti has 6 O at 1.89–1.97 Å; S has 3 or 4 O at 1.42–1.53 Å.

The lowest states of the two searches for TiSnS4O16, in the potential:
group  atoms  Å³/atom  meV/atom
R-3       22    12.58       0.0
R-3       22    12.59       0.0
P-3       22    12.36       0.4
P-3       22    12.38       0.5
P-1       22    12.59       1.3
P-1       22    12.60       1.3
P-1       22    12.60       1.6
P-1       22    12.60       1.6
P-1       22    12.42       2.1
P-1       22    12.43       2.1
P-1       22    12.40       2.1
P-1       22    12.40       2.1

The lowest of them:
R-3; a 4.827, b 4.827, c 41.151, α 90.0, β 90.0, γ 120.0
Ti 3a 0.000 0.000 0.000
Sn 3b 0.333 0.667 0.167
S 6c 0.000 0.000 0.124
S 6c 0.333 0.667 0.041
O 6c 0.000 0.000 0.090
O 6c 0.333 0.667 0.075
O 18f 0.702 0.726 0.138
O 18f 0.640 0.923 0.027
Ti has 6 O at 1.93 Å; Sn has 6 O at 2.02 Å; S has 4 O at 1.40–1.50 Å.
